# Inelastic neutron scattering: BaTi4Ge8, polymorph S8

BaTi4Ge8 is treated as an alloy, with no charges.

Inelastic neutron scattering of polymorph S8: peaks of a powder's coherent one-phonon spectrum at 20 K, from the learned potential's phonons, averaged over Q from 2 to 10 1/Å
A peak is a bin, 0.54 meV wide, that stands over three combined standard errors above the dip between it and any higher one. The search starts after the first bin that lies wholly above 0.1 THz, and at most the ten highest are listed.
| Energy (meV) | THz | S (fm² per meV and atom) | Standard error of S over ten batches of directions |
| --- | --- | --- | --- |
| 5.1 | 1.24 | 0.0849 | ±0.0026 |
| 8.4 | 2.02 | 0.1525 | ±0.0031 |
| 12.7 | 3.07 | 0.1638 | ±0.0029 |
| 13.8 | 3.33 | 0.1671 | ±0.0036 |
| 15.4 | 3.72 | 0.1353 | ±0.0021 |
| 18.1 | 4.38 | 0.1616 | ±0.0019 |
| 21.9 | 5.29 | 0.0904 | ±0.0024 |
| 24.0 | 5.81 | 0.1142 | ±0.0024 |
| 26.2 | 6.34 | 0.0939 | ±0.0024 |
| 29.4 | 7.12 | 0.0628 | ±0.0009 |

Limits and warnings
The bars cover the sampling alone. Incoherent scattering, absorption, scattering by several phonons and the modes' widths are left out, as is which Q and E an instrument can reach.

Wall time and hardware
The phonons, the pair distributions and the neutron spectra together, in the learned potential, for S8 (52 atoms in the cell): 81 s on one H100 and 20 CPU cores, both shared with up to five other calculations.
